# A search for the first reaction for S9: TaTlRuO5

Its self-consistent runs, the preliminary ones and those for corrections included. Energies and band edges depend on the cutoff and k-points, and different programs and functionals share no zero
| Program | Functional | Cutoff (eV) | Cell | Å³/atom | k-points | Energy (eV) | Pressure (GPa) | Largest force (eV/Å) |
| --- | --- | --- | --- | --- | --- | --- | --- | --- |
| VASP | r2scan+rvv10 (spin) | 500 | Ru2O4 | 10.396 | 15 | −80.16348 |  | 0.1386 |
| VASP | r2scan+rvv10 | 600 | Ru2O4 | 10.327 | 24 | −80.19025 | −0.016 | 0.0177 |
| VASP | r2scan+rvv10 (spin) | 500 | Ru2O4 | 10.327 | 33 | −80.16431 |  | 0.0301 |
| VASP | r2scan+rvv10 | 500 | Ru2O4 | 10.327 | 33 | −80.16432 |  | 0.0307 |
| VASP | r2scan+rvv10 (spin) | 500 | Ru2O4 | 10.327 | 33 | −80.23112 |  | 0.1119 |
| VASP | r2scan+rvv10 (spin) | 500 | Ru4O8 | 10.327 | 18 | −160.34612 |  | 0.3555 |
| VASP | r2scan+rvv10 (spin) | 500 | Ru4O8 | 10.327 | 32 | −160.32042 |  | 0.1981 |
| VASP | r2scan+rvv10 (spin) | 500 | Ru4O8 | 10.327 | 17 | −160.34830 |  | 0.3839 |
| VASP | r2scan+rvv10 (spin) | 600 | Ru4O8 | 10.333 | 13 | −160.41012 | 0.019 | 0.0025 |
| VASP | r2scan+rvv10 (spin) | 600 | Ru4O8 | 10.324 | 13 | −160.40806 | −0.023 | 0.0008 |
| VASP | r2scan+rvv10 (spin) | 600 | Ru2O4 | 10.422 | 24 | −80.24957 | 0.023 | 0.0257 |
| VASP | r2scan+rvv10 (spin) | 600 | Ru2O4 | 10.422 | 84 | −80.25477 | −0.007 | 0.0274 |
| VASP | r2scan+rvv10 (spin) | 500 | Ta8Tl8O24 | 15.088 | 6 | −1065.60578 |  | 0.1362 |
| VASP | r2scan+rvv10 | 600 | Ta8Tl8O24 | 14.961 | 4 | −1065.70074 | 0.033 | 0.0146 |
| VASP | r2scan+rvv10 | 600 | Ta8Tl8O24 | 14.961 | 14 | −1065.68784 | 0.064 | 0.0097 |
| VASP | r2scan+rvv10 (spin) | 500 | Ru1Pt8 | 15.140 | 9 | −433.35494 |  | 0.1018 |
| VASP | r2scan+rvv10 (spin) | 600 | Ru1Pt8 | 15.135 | 15 | −433.55477 | 0.015 | 0.0026 |
| VASP | r2scan+rvv10 | 500 | Ru1Pt8 | 15.135 | 26 | −433.05200 |  | 0.0880 |
| VASP | r2scan+rvv10 (spin) | 500 | Ru1Pt8 | 15.135 | 26 | −433.36939 |  | 0.0145 |
| VASP | r2scan+rvv10 (spin) | 500 | Ru1Pt8 | 15.135 | 26 | −433.36942 |  | 0.0135 |
| VASP | r2scan+rvv10 (spin) | 500 | Ru2Pt16 | 15.135 | 34 | −866.41565 |  | 0.0745 |
| VASP | r2scan+rvv10 (spin) | 500 | Ru1Pt8 | 15.135 | 31 | −433.33024 |  | 0.0293 |
| VASP | r2scan+rvv10 (spin) | 500 | Ru2Pt16 | 15.135 | 18 | −866.50204 |  | 0.0381 |
| VASP | r2scan+rvv10 (spin) | 500 | Ru2Pt16 | 15.135 | 23 | −866.57722 |  | 0.0494 |
| VASP | r2scan+rvv10 (spin) | 600 | Ru1Pt8 | 15.135 | 42 | −433.42639 | −0.438 | 0.0180 |
| VASP | r2scan+rvv10 (spin) | 500 | Tl2Pt6O8 | 14.241 | 4 | −468.91441 |  | 0.0545 |
| VASP | r2scan+rvv10 | 600 | Tl2Pt6O8 | 14.084 | 3 | −468.94597 | 0.042 | 0.0004 |
| VASP | r2scan+rvv10 | 600 | Tl2Pt6O8 | 14.084 | 10 | −468.96029 | −0.053 | 0.0026 |
| VASP | r2scan+rvv10 (spin) | 500 | Tl4Ta20O52 | 13.655 | 4 | −1750.86357 |  | 0.2821 |
| VASP | r2scan+rvv10 | 600 | Tl4Ta20O52 | 13.494 | 3 | −1751.04080 | 0.006 | 0.0182 |
| VASP | r2scan+rvv10 | 600 | Tl4Ta20O52 | 13.494 | 12 | −1751.05434 | −0.009 | 0.0147 |
